# Local structure and the atoms' vibrations: PtPb3Cl10, polymorph S3

The nominal charges in PtPb3Cl10 are Pt +4, Pb +2 and Cl -1.

Local structure and the atoms' vibrations of polymorph S3: near contacts, from the learned potential's harmonic phonons
| Pair | Contacts in the primitive cell | Mean length (Å) | Static variance (Å²) | Thermal σ² at 20 K (Å²) | At 300 K | Range of lengths (Å) | Range of σ² at 300 K |
| --- | --- | --- | --- | --- | --- | --- | --- |
| Pt–Cl | 12 | 2.318 | 0.0000 | 0.0017 | 0.0026 | 2.306 to 2.325 | 0.0025 to 0.0026 |
| Pb–Cl | 48 | 3.056 | 0.0757 | 0.0046 | 0.0223 | 2.648 to 3.506 | 0.0067 to 0.0516 |

The atoms' vibrations in S3, where β is the reduced partition function ratio for a nominal isotope one unit heavier than the element's mean mass
| Element | Kinetic energy at 300 K (meV) | Mean force constant (N/m) | 1000 ln β per mass unit at 300 K | At 600 K |
| --- | --- | --- | --- | --- |
| Cl | 41.62 | 82 | 3.01 | 0.77 |
| Pt | 41.72 | 473 | 0.58 | 0.15 |
| Pb | 39.21 | 72 | 0.08 | 0.02 |

Limits and warnings
The motion is harmonic, so the peaks are symmetric. These values have no error bar of their own.
With the force constants interpolated between the supercell's own wave vectors, S3 has imaginary modes down to 0.16i THz, which are left out of any sum that meets them. At q = (−1/14, −1/14, 2/7) in the conventional cell's reciprocal axes, interpolation gives 0.16i THz, and a supercell that holds that wave vector gives 0.26 THz. So that mode is an artefact of the interpolation.
For Pb in S3 48% of the rms force isn't harmonic at 600 K, so that element's motion is rough from there.
No separate long-range electric term is added to the phonons, so the splitting of longitudinal from transverse optical modes is missing at Γ and rough near it.
The Pb–Cl shell has no clear end, as the next distance after 3.506 Å is 3.686 Å.

Wall time and hardware
The phonons, the pair distributions and the neutron spectra together, in the learned potential, for S3 (28 atoms in the cell): 10 s on one H100 and 20 CPU cores, both shared with up to five other calculations.
